# Phonons of V2CuO6 in DFT: Be3V3Cu2IO12

Calculated with VASP (r²SCAN+rVV10) and phonopy.

## The displacements

| Run | Atom | Displacement (Å) | Energy above the undisplaced cell (meV) | Restoring force over displacement (eV/Å²) | Electronic steps |
| --- | --- | --- | --- | --- | --- |
| 1 | O 1 | −0.0178 0.0091 0.0001 | 1.28 | 9.539 | 29 |
| 2 | O 1 | −0.0103 −0.0129 −0.0113 | 4.68 | 24.834 | 29 |
| 3 | O 1 | −0.0116 −0.0123 0.0107 | 1.69 | 11.508 | 27 |
| 4 | O 23 | −0.0178 0.0091 0.0001 | 0.63 | 6.263 | 29 |
| 5 | O 23 | −0.0103 −0.0129 −0.0113 | 0.67 | 6.583 | 29 |
| 6 | O 23 | −0.0116 −0.0123 0.0107 | 4.45 | 25.455 | 29 |
| 7 | O 45 | −0.0178 0.0091 0.0001 | 4.13 | 24.024 | 29 |
| 8 | O 45 | −0.0103 −0.0129 −0.0113 | 2.83 | 16.904 | 29 |
| 9 | O 45 | −0.0116 −0.0123 0.0107 | 2.04 | 13.581 | 29 |
| 10 | V 67 | −0.0178 0.0091 0.0001 | 5.37 | 29.563 | 27 |
| 11 | V 67 | −0.0103 −0.0129 −0.0113 | 6.56 | 36.543 | 27 |
| 12 | V 67 | −0.0116 −0.0123 0.0107 | 6.92 | 37.805 | 27 |
| 13 | Cu 89 | −0.0178 0.0091 0.0001 | 0.60 | 5.440 | 29 |
| 14 | Cu 89 | −0.0103 −0.0129 −0.0113 | 2.82 | 16.639 | 29 |
| 15 | Cu 89 | −0.0116 −0.0123 0.0107 | 1.87 | 11.412 | 29 |
| 16 | O 1 | 0.0178 −0.0091 −0.0001 | 1.35 | 9.561 | 27 |
| 17 | O 1 | 0.0103 0.0129 0.0113 | 4.19 | 25.491 | 29 |
| 18 | O 1 | 0.0116 0.0123 −0.0107 | 1.70 | 11.395 | 29 |
| 19 | O 23 | 0.0178 −0.0091 −0.0001 | 0.64 | 6.088 | 29 |
| 20 | O 23 | 0.0103 0.0129 0.0113 | 0.77 | 6.605 | 29 |
| 21 | O 23 | 0.0116 0.0123 −0.0107 | 4.37 | 24.598 | 29 |
| 22 | O 45 | 0.0178 −0.0091 −0.0001 | 4.26 | 23.984 | 29 |
| 23 | O 45 | 0.0103 0.0129 0.0113 | 2.70 | 16.730 | 27 |
| 24 | O 45 | 0.0116 0.0123 −0.0107 | 2.14 | 13.331 | 29 |
| 25 | V 67 | 0.0178 −0.0091 −0.0001 | 5.22 | 29.364 | 27 |
| 26 | V 67 | 0.0103 0.0129 0.0113 | 6.75 | 35.932 | 27 |
| 27 | V 67 | 0.0116 0.0123 −0.0107 | 7.33 | 39.429 | 29 |
| 28 | Cu 89 | 0.0178 −0.0091 −0.0001 | 0.47 | 5.551 | 27 |
| 29 | Cu 89 | 0.0103 0.0129 0.0113 | 2.69 | 16.826 | 27 |
| 30 | Cu 89 | 0.0116 0.0123 −0.0107 | 1.57 | 11.613 | 29 |

## The run that the report quotes

```
DAV:  23    -0.105882609661E+04   -0.67495E-04   -0.14854E-03 31696   0.159E-01    0.278E-01
DAV:  24    -0.105882605243E+04    0.44183E-04   -0.51403E-04 24992   0.111E-01    0.899E-02
DAV:  25    -0.105882604225E+04    0.10185E-04   -0.23379E-04 25376   0.523E-02    0.631E-02
DAV:  26    -0.105882601832E+04    0.23929E-04   -0.54304E-05 25576   0.495E-02    0.548E-02
DAV:  27    -0.105882602174E+04   -0.34219E-05   -0.14577E-05 17080   0.207E-02    0.369E-02
DAV:  28    -0.105882602536E+04   -0.36222E-05   -0.31419E-06 12992   0.180E-02    0.222E-02
DAV:  29    -0.105882602635E+04   -0.98952E-06   -0.22055E-06 12960   0.183E-02
   1 F= -.10588260E+04 E0= -.10588260E+04  d E =-.211785E-50  mag=    11.0000
```

```
  FREE ENERGIE OF THE ION-ELECTRON SYSTEM (eV)
  ---------------------------------------------------
  free  energy   TOTEN  =     -1058.82602635 eV

  energy  without entropy=    -1058.82602635  energy(sigma->0) =    -1058.82602635
 POSITION                                       TOTAL-FORCE (eV/Angst)
 -----------------------------------------------------------------------------------
    -16.42007     -5.95489      1.65308         0.023286      0.221849      0.026754
    -12.89543     -5.95509      1.64767        -0.002753      0.024803      0.017300
     -9.37080     -5.95530      1.64227         0.007405      0.009326      0.008791
     -5.84616     -5.95551      1.63686        -0.001157     -0.015493      0.005789
    -11.28628     -1.39788      1.67614         0.001089      0.005104      0.011341
     -7.76165     -1.39808      1.67074         0.003009      0.006553      0.013619
     -4.23701     -1.39829      1.66533         0.002150      0.007455      0.013671
    -15.11675     -3.67603     -4.31486         0.002865      0.010000      0.015664
    -11.59211     -3.67624     -4.32027         0.001939      0.000394      0.012309
     -8.06748     -3.67644     -4.32568         0.003095      0.003123      0.012526
    -10.97995    -10.51251      1.61380        -0.003247     -0.004504      0.008393
     -4.42141     -3.15851     -1.68298        -0.007273     -0.015118     -0.008546
     -9.86153      1.39912     -1.64369         0.008901     -0.041246      0.017591
    -12.77400     -5.43695      4.29578        -0.005611      0.000807     -0.015121
     -9.24936     -5.43716      4.29038         0.000528      0.006117     -0.015569
     -5.72473     -5.43736      4.28497        -0.003441     -0.022937     -0.015767
    -16.60446     -7.71510     -1.69522        -0.003218     -0.019489     -0.019012
    -13.07983     -7.71531     -1.70063        -0.002886     -0.007842     -0.013471
     -9.55519     -7.71552     -1.70604         0.001018     -0.005905     -0.008331
    -14.99531     -3.15789     -1.66675        -0.005959      0.002590     -0.000179
    -11.47068     -3.15810     -1.67216        -0.003630     -0.011068     -0.010184
     -7.94604     -3.15830     -1.67757        -0.001982     -0.014881     -0.013885
    -17.99565     -8.01467      0.62138        -0.008346     -0.010634      0.003329
    -14.47102     -8.01488      0.61597        -0.000335     -0.001426     -0.003351
    -10.94638     -8.01508      0.61056        -0.006060      0.010932     -0.020329
     -7.42175     -8.01529      0.60515         0.027908      0.239580     -0.418854
    -12.86186     -3.45766      0.64444        -0.011561     -0.009751      0.009706
     -9.33723     -3.45787      0.63903        -0.003180     -0.005970      0.003549
     -5.81259     -3.45808      0.63362        -0.004172     -0.009681      0.008129
    -11.25271      1.09955      0.67291        -0.005284     -0.006401      0.006954
     -7.72808      1.09935      0.66750        -0.002518     -0.003666      0.003343
     -9.64306     -5.73623     -5.35738        -0.002928     -0.004178      0.002405
     -6.11843     -5.73644     -5.36279        -0.002920     -0.003725      0.000445
     -2.84583     -1.09873     -0.65128         0.003413      0.006757      0.003218
    -14.72305     -3.37696      5.33290         0.004398      0.010272     -0.014212
    -11.19842     -3.37717      5.32749         0.001826      0.003884     -0.003113
    -13.11340    -10.21274     -0.69740         0.003321      0.004529     -0.004425
     -9.58876    -10.21295     -0.70281         0.003081      0.007643     -0.007743
    -15.02888     -5.65532     -0.66352         0.007351      0.014324     -0.006739
    -11.50425     -5.65553     -0.66893         0.000577      0.004714     -0.000283
     -7.97961     -5.65573     -0.67434         0.004866     -0.014021      0.016303
    -13.41973     -1.09810     -0.63505        -0.000794     -0.006702      0.012358
     -9.89510     -1.09831     -0.64046         0.000012     -0.011761      0.015159
     -6.37046     -1.09852     -0.64587         0.003111      0.001086      0.002844
    -11.62245     -0.45910     -2.56858        -0.020134     -0.005105      0.009162
     -8.09781     -0.45931     -2.57399         0.011890     -0.000694      0.005414
    -11.01029     -7.29538      3.36548        -0.010825      0.010349      0.013373
     -7.48565     -7.29559      3.36008         0.028605     -0.004710     -0.039047
    -12.92577     -2.73796      3.39936        -0.019441     -0.004239     -0.001390
     -9.40113     -2.73816      3.39395        -0.004092      0.000745      0.004725
    -11.31612     -9.57374     -2.63093        -0.002881     -0.001664      0.001853
    -16.75624     -5.01611     -2.59164        -0.001200      0.003459      0.008609
    -13.23160     -5.01632     -2.59705        -0.006716      0.002765      0.006881
     -9.70697     -5.01652     -2.60246         0.000764      0.001616      0.007551
     -6.18233     -5.01673     -2.60787        -0.010566      0.000583      0.007637
     -9.21903     -8.65429      2.53869         0.073019      0.029335     -0.036873
    -14.65915     -4.09666      2.57797         0.063718      0.014443     -0.009522
    -11.13451     -4.09687      2.57257        -0.014355     -0.004974     -0.012094
     -7.60988     -4.09708      2.56716         0.007065     -0.004643     -0.007719
     -4.08524     -4.09729      2.56175        -0.004896     -0.003037     -0.006704
     -9.52536      0.46034      2.60104         0.002344      0.000140     -0.002728
    -11.44034     -6.37523     -3.42385         0.002465     -0.001639     -0.005013
     -7.91571     -6.37544     -3.42926         0.001409     -0.000980     -0.002807
    -13.35583     -1.81781     -3.38997        -0.005970     -0.002987     -0.004778
     -9.83119     -1.81802     -3.39538         0.003999     -0.010335     -0.009559
    -12.74366     -8.65409      2.54410        -0.010010      0.002107     -0.000192
    -16.40127     -4.29991      2.05813        -0.317944     -0.572263      0.482335
    -12.88822     -4.31242      2.06342         0.077275     -0.018314     -0.010468
     -9.36359     -4.31262      2.05801         0.002393     -0.007955     -0.000730
     -5.83895     -4.31283      2.05260         0.002032      0.018854     -0.000036
    -11.27907      0.24480      2.09189         0.003629     -0.007491     -0.007043
     -7.75443      0.24459      2.08648        -0.000327     -0.008277     -0.004986
     -9.66942     -6.59098     -3.93840        -0.001931     -0.006938     -0.004964
     -6.14478     -6.59119     -3.94381         0.005874     -0.007282     -0.005448
    -11.58490     -2.03356     -3.90452         0.008676      0.007326     -0.004952
    -14.49737     -8.86963      2.03495        -0.003384      0.000124      0.002689
    -10.97274     -8.86984      2.02954         0.086785     -0.006017      0.014988
     -4.42862     -4.80119     -2.09873         0.020202      0.025174     -0.015680
     -9.86874     -0.24356     -2.05944        -0.005539      0.085048     -0.021919
     -6.34411     -0.24376     -2.06485        -0.001133     -0.004299     -0.001191
     -9.25658     -7.07983      3.87463        -0.034412     -0.050999     -0.018117
    -14.69670     -2.52221      3.91392         0.012592      0.045061      0.044422
    -11.17206     -2.52241      3.90851         0.013017      0.020339      0.009216
    -13.08704     -9.35799     -2.11638        -0.000418      0.010815      0.006423
     -9.56241     -9.35819     -2.12179        -0.001479      0.003397      0.003272
    -15.00253     -4.80057     -2.08250         0.006206     -0.008972     -0.008494
    -11.47789     -4.80077     -2.08791         0.001587      0.011651     -0.000417
     -7.95326     -4.80098     -2.09332         0.003046      0.021688     -0.014535
    -11.07215    -11.39262     -0.06036         0.012619      0.011007      0.004325
    -16.51227     -6.83499     -0.02107        -0.009922      0.020106      0.034028
    -12.98763     -6.83520     -0.02648         0.001163      0.003125     -0.001399
     -9.46300     -6.83541     -0.03189        -0.024804      0.005344     -0.003342
     -5.93836     -6.83562     -0.03730         0.039581      0.046119     -0.038081
    -11.37848     -2.27799      0.00199         0.000094      0.014149     -0.008575
     -7.85385     -2.27819     -0.00342        -0.001886     -0.005305     -0.001522
     -4.32921     -2.27840     -0.00883         0.010217     -0.002460     -0.006854
     -9.76933      2.27923      0.03046        -0.015067     -0.018270     -0.005040
     -6.24469      2.27902      0.02505        -0.000880      0.011145     -0.000724
    -14.59678    -11.39242     -0.05495         0.002053     -0.011606      0.003659
 -----------------------------------------------------------------------------------
    total drift:                                0.000016     -0.000163      0.000713
```

## Frequencies at the wave vectors that the supercell holds, in THz

(−0.364, −0.091, 0.455): 2.16 2.92 3.95 4.78 5.50 5.70 6.27 7.38 7.83 7.95 8.71 9.96 10.13 11.01 11.18 12.04 12.85 13.36 13.69 14.38 14.92 21.61 23.22 24.06 24.71 27.04 27.11

(0.091, 0.273, −0.364): 2.41 2.76 3.15 3.63 4.60 5.57 5.80 6.38 7.15 8.42 8.46 8.88 9.61 9.69 10.28 10.66 11.61 12.50 14.73 15.38 15.76 16.47 22.01 23.93 24.98 27.33 28.15

(−0.273, 0.182, 0.091): 2.47 3.27 3.56 4.20 4.99 6.18 6.76 7.14 7.51 7.95 8.29 9.82 10.18 10.74 10.98 11.74 12.75 12.97 13.42 13.84 14.77 20.44 22.87 24.18 26.10 26.89 27.32

(−0.455, −0.364, −0.182): 2.68 4.00 4.34 4.73 4.93 5.67 6.26 7.12 7.31 8.45 8.50 9.70 10.78 10.89 11.61 12.38 12.96 13.21 14.22 14.30 15.00 21.85 22.71 24.65 25.55 26.47 27.18

(0.182, −0.455, 0.273): 2.82 3.49 3.88 4.40 4.67 5.61 6.19 7.42 7.68 8.04 8.42 8.82 9.60 10.00 10.51 11.35 11.66 12.42 14.06 14.86 15.12 18.41 22.40 24.55 25.62 27.36 27.81

Further known sources of error: the phonons' missing dipole–dipole term.
